# A search under pressure: CsRbAgBrF2

DFT here is VASP in r²SCAN+rVV10.

P1 at 10 GPa, as DFT relaxed it:
P1; a 6.625, b 6.708, c 20.405, α 87.3, β 85.3, γ 89.8
Cs 0.659 0.918 0.324
Cs 0.265 0.990 0.832
Cs 0.198 0.939 0.162
Cs 0.655 0.416 0.328
Cs 0.700 0.439 0.161
Cs 0.242 0.963 0.997
Cs 0.277 0.484 0.848
Cs 0.199 0.439 0.163
Rb 0.736 0.462 0.999
Rb 0.773 0.981 0.849
Rb 0.699 0.939 0.161
Rb 0.161 0.915 0.323
Rb 0.235 0.462 0.005
Rb 0.740 0.962 0.004
Rb 0.787 0.487 0.841
Rb 0.157 0.414 0.323
Ag 0.070 0.936 0.498
Ag 0.379 0.120 0.644
Ag 0.479 0.776 0.486
Ag 0.915 0.989 0.696
Ag 0.803 0.259 0.488
Ag 0.228 0.483 0.697
Ag 0.188 0.481 0.497
Ag 0.813 0.603 0.648
Br 0.697 0.939 0.569
Br 0.364 0.153 0.440
Br 0.544 0.747 0.731
Br 0.191 0.799 0.613
Br 0.532 0.444 0.564
Br 0.600 0.252 0.731
Br 0.021 0.295 0.605
Br 0.892 0.653 0.436
F 0.962 0.201 0.079
F 0.930 0.172 0.242
F 0.026 0.738 0.769
F 0.521 0.720 0.922
F 0.477 0.201 0.080
F 0.422 0.174 0.247
F 0.996 0.719 0.925
F 0.914 0.152 0.391
F 0.961 0.702 0.080
F 0.933 0.679 0.248
F 0.038 0.252 0.768
F 0.522 0.227 0.922
F 0.369 0.653 0.393
F 0.477 0.701 0.079
F 0.428 0.683 0.243
F 0.993 0.227 0.924
Cs has 8 Br/F at 2.69–3.49 Å; Rb has 8 Br/F at 2.63–3.41 Å; Ag has 4 to 6 Br/F at 2.22–3.10 Å.

VASP's OSZICAR for P1 at 10 GPa, and the stress from its OUTCAR, to which the script adds a correction for the finite basis (the Pulay stress):
       N       E                     dE             d eps       ncg     rms          rms(c)
DAV:   1     0.769036063596E+04    0.76904E+04   -0.24530E+05  6080   0.188E+03
DAV:   2     0.323959702041E+03   -0.73664E+04   -0.69771E+04  7830   0.843E+02
DAV:   3    -0.996605626014E+03   -0.13206E+04   -0.12774E+04  9830   0.384E+02
DAV:   4    -0.112849689234E+04   -0.13189E+03   -0.12171E+03  9740   0.134E+02
DAV:   5    -0.114687941191E+04   -0.18383E+02   -0.17087E+02 10030   0.383E+01
DAV:   6    -0.115187800335E+04   -0.49986E+01   -0.47348E+01 10800   0.140E+01    0.370E+02
DAV:   7    -0.732347037986E+03    0.41953E+03   -0.53668E+02  9430   0.686E+01    0.532E+01
DAV:   8    -0.746291113610E+03   -0.13944E+02   -0.26794E+02  9290   0.433E+01    0.331E+01
DAV:   9    -0.743033378455E+03    0.32577E+01   -0.15489E+01 10090   0.137E+01    0.408E+01
DAV:  10    -0.744207143277E+03   -0.11738E+01   -0.15017E+00  9360   0.420E+00    0.412E+01
DAV:  11    -0.730513834403E+03    0.13693E+02   -0.19133E+01  9410   0.282E+01    0.279E+01
DAV:  12    -0.728990690377E+03    0.15231E+01   -0.25911E+01  8920   0.214E+01    0.222E+01
DAV:  13    -0.731031606225E+03   -0.20409E+01   -0.85154E+00  9880   0.127E+01    0.208E+01
DAV:  14    -0.731154994315E+03   -0.12339E+00   -0.12219E+00  8890   0.402E+00    0.219E+01
DAV:  15    -0.729009596129E+03    0.21454E+01   -0.46229E+00  8820   0.146E+01    0.285E+01
DAV:  16    -0.728775041011E+03    0.23456E+00   -0.16812E+00  8730   0.562E+00    0.326E+01
DAV:  17    -0.728775794602E+03   -0.75359E-03   -0.10156E-01  9610   0.116E+00    0.335E+01
DAV:  18    -0.728831373872E+03   -0.55579E-01   -0.21444E-02  9980   0.136E+00    0.359E+01
DAV:  19    -0.728679210896E+03    0.15216E+00   -0.63895E-01  8990   0.849E+00    0.258E+01
DAV:  20    -0.728760010934E+03   -0.80800E-01   -0.60231E-01  9900   0.393E+00    0.167E+01
DAV:  21    -0.728708234735E+03    0.51776E-01   -0.17933E-01  8660   0.337E+00    0.187E+01
DAV:  22    -0.728725633752E+03   -0.17399E-01   -0.64248E-02  8630   0.137E+00    0.983E+00
DAV:  23    -0.728788741310E+03   -0.63108E-01   -0.17601E-01  8930   0.348E+00    0.963E+00
DAV:  24    -0.728767217181E+03    0.21524E-01   -0.38559E-02  8180   0.114E+00    0.856E+00
DAV:  25    -0.728730469899E+03    0.36747E-01   -0.33895E-02  9340   0.147E+00    0.571E+00
DAV:  26    -0.728706592233E+03    0.23878E-01   -0.71903E-02  9790   0.193E+00    0.298E+00
DAV:  27    -0.728710275099E+03   -0.36829E-02   -0.10790E-02  8100   0.589E-01    0.317E+00
DAV:  28    -0.728710477520E+03   -0.20242E-03   -0.30256E-03  9720   0.219E-01    0.315E+00
DAV:  29    -0.728708261068E+03    0.22165E-02   -0.24576E-03  9520   0.392E-01    0.236E+00
DAV:  30    -0.728707573272E+03    0.68780E-03   -0.32345E-03  8690   0.294E-01    0.215E+00
DAV:  31    -0.728707672705E+03   -0.99433E-04   -0.32851E-04  8480   0.704E-02    0.215E+00
DAV:  32    -0.728707652856E+03    0.19849E-04   -0.15353E-05  4290   0.216E-02    0.215E+00
DAV:  33    -0.728708620502E+03   -0.96765E-03   -0.23480E-04  7790   0.136E-01    0.238E+00
DAV:  34    -0.728703723769E+03    0.48967E-02   -0.10941E-02  9260   0.104E+00    0.108E+00
DAV:  35    -0.728703968571E+03   -0.24480E-03   -0.41067E-03  8600   0.167E-01    0.859E-01
DAV:  36    -0.728703991675E+03   -0.23104E-04   -0.14289E-04  6780   0.542E-02    0.882E-01
DAV:  37    -0.728703951788E+03    0.39887E-04   -0.19411E-05  4320   0.471E-02    0.842E-01
DAV:  38    -0.728703946514E+03    0.52739E-05   -0.34157E-04  7080   0.828E-02    0.557E-01
DAV:  39    -0.728703994138E+03   -0.47624E-04   -0.66252E-05  5430   0.774E-02    0.575E-01
DAV:  40    -0.728704257881E+03   -0.26374E-03   -0.13027E-03  8580   0.251E-01    0.324E-01
DAV:  41    -0.728704304053E+03   -0.46172E-04   -0.34494E-04  7270   0.508E-02    0.199E-01
DAV:  42    -0.728704064823E+03    0.23923E-03   -0.22733E-04  6590   0.112E-01    0.276E-01
DAV:  43    -0.728703963639E+03    0.10118E-03   -0.66523E-04  8820   0.131E-01    0.282E-01
DAV:  44    -0.728703931957E+03    0.31682E-04   -0.20932E-04  8000   0.132E-01    0.117E-01
DAV:  45    -0.728703940861E+03   -0.89041E-05   -0.47231E-05  4630   0.222E-02
   1 F= -.72870394E+03 E0= -.72870394E+03  d E =-.441449E-78
  in kB      95.43080    94.80744    96.36115     0.01516    -0.20701     0.14737
  external pressure =       95.53 kB  Pullay stress =        0.00 kB

P2 at 10 GPa, as DFT relaxed it:
P1; a 6.629, b 6.697, c 20.410, α 92.7, β 94.4, γ 90.2
Cs 0.230 0.016 0.851
Cs 0.732 0.012 0.836
Cs 0.801 0.060 0.167
Cs 0.214 0.511 0.839
Cs 0.300 0.561 0.166
Cs 0.759 0.037 0.003
Cs 0.722 0.517 0.849
Cs 0.800 0.560 0.167
Rb 0.338 0.082 0.326
Rb 0.262 0.537 0.004
Rb 0.301 0.061 0.169
Rb 0.837 0.085 0.325
Rb 0.764 0.538 0.009
Rb 0.339 0.581 0.326
Rb 0.262 0.039 0.011
Rb 0.843 0.584 0.325
Ag 0.948 0.018 0.492
Ag 0.645 0.885 0.644
Ag 0.557 0.228 0.485
Ag 0.092 0.008 0.694
Ag 0.231 0.717 0.485
Ag 0.784 0.507 0.693
Ag 0.830 0.547 0.493
Ag 0.205 0.377 0.642
Br 0.323 0.050 0.563
Br 0.620 0.842 0.434
Br 0.478 0.251 0.726
Br 0.835 0.194 0.603
Br 0.495 0.551 0.566
Br 0.414 0.750 0.727
Br 0.004 0.696 0.607
Br 0.110 0.341 0.436
F 0.038 0.799 0.084
F 0.075 0.829 0.247
F 0.962 0.254 0.764
F 0.489 0.284 0.929
F 0.523 0.799 0.085
F 0.568 0.825 0.254
F 0.997 0.283 0.930
F 0.101 0.846 0.390
F 0.038 0.298 0.085
F 0.075 0.318 0.254
F 0.950 0.753 0.765
F 0.489 0.769 0.929
F 0.607 0.349 0.388
F 0.523 0.299 0.084
F 0.564 0.315 0.247
F 0.000 0.771 0.929
Cs has 8 Br/F at 2.69–3.57 Å; Rb has 8 Br/F at 2.65–3.28 Å; Ag has 4 to 6 Br/F at 2.22–3.22 Å.

VASP's OSZICAR for P2 at 10 GPa, and the stress from its OUTCAR, to which the script adds a correction for the finite basis (the Pulay stress):
DAV:  37    -0.728682932002E+03   -0.15009E-01   -0.27997E-02  9500   0.129E+00    0.946E+00
DAV:  38    -0.728681405525E+03    0.15265E-02   -0.54285E-03  8340   0.317E-01    0.965E+00
DAV:  39    -0.728681219104E+03    0.18642E-03   -0.32763E-04  9540   0.751E-02    0.993E+00
DAV:  40    -0.728680376370E+03    0.84273E-03   -0.69875E-05  6100   0.720E-02    0.994E+00
DAV:  41    -0.728703598176E+03   -0.23222E-01   -0.24326E-02  9080   0.128E+00    0.101E+01
DAV:  42    -0.728696395272E+03    0.72029E-02   -0.52364E-03  8400   0.482E-01    0.976E+00
DAV:  43    -0.728697583766E+03   -0.11885E-02   -0.31880E-04  8540   0.961E-02    0.963E+00
DAV:  44    -0.728699166806E+03   -0.15830E-02   -0.11514E-04  6580   0.759E-02    0.953E+00
DAV:  45    -0.728681591868E+03    0.17575E-01   -0.11488E-02  9140   0.938E-01    0.943E+00
DAV:  46    -0.728662397773E+03    0.19194E-01   -0.13609E-01  9640   0.269E+00    0.868E+00
DAV:  47    -0.728664797127E+03   -0.23994E-02   -0.24307E-02  8750   0.482E-01    0.727E+00
DAV:  48    -0.728665675099E+03   -0.87797E-03   -0.19418E-03  9660   0.289E-01    0.654E+00
DAV:  49    -0.728665728555E+03   -0.53456E-04   -0.39516E-04  7980   0.814E-02    0.651E+00
DAV:  50    -0.728665665231E+03    0.63325E-04   -0.12092E-05  4540   0.213E-02    0.645E+00
DAV:  51    -0.728666364864E+03   -0.69963E-03   -0.14178E-04  6770   0.944E-02    0.645E+00
DAV:  52    -0.728662759234E+03    0.36056E-02   -0.55873E-03  9160   0.549E-01    0.575E+00
DAV:  53    -0.728663918596E+03   -0.11594E-02   -0.11998E-03  8220   0.277E-01    0.543E+00
DAV:  54    -0.728667842315E+03   -0.39237E-02   -0.77613E-03  9060   0.627E-01    0.441E+00
DAV:  55    -0.728671284209E+03   -0.34419E-02   -0.47765E-03  9730   0.336E-01    0.399E+00
DAV:  56    -0.728671788951E+03   -0.50474E-03   -0.17563E-04  7450   0.640E-02    0.396E+00
DAV:  57    -0.728670465256E+03    0.13237E-02   -0.48421E-04  8410   0.149E-01    0.372E+00
DAV:  58    -0.728673107373E+03   -0.26421E-02   -0.83643E-04  8480   0.242E-01    0.370E+00
DAV:  59    -0.728675110669E+03   -0.20033E-02   -0.98612E-04  9280   0.163E-01    0.360E+00
DAV:  60    -0.728676117254E+03   -0.10066E-02   -0.26914E-04  8490   0.108E-01    0.333E+00
DAV:  61    -0.728681693988E+03   -0.55767E-02   -0.25650E-03  9320   0.393E-01    0.336E+00
DAV:  62    -0.728666136914E+03    0.15557E-01   -0.21438E-02  8660   0.119E+00    0.277E+00
DAV:  63    -0.728666920094E+03   -0.78318E-03   -0.47429E-03  8290   0.205E-01    0.263E+00
DAV:  64    -0.728667172751E+03   -0.25266E-03   -0.24015E-04  7680   0.762E-02    0.262E+00
DAV:  65    -0.728668546973E+03   -0.13742E-02   -0.44317E-04  8140   0.160E-01    0.271E+00
DAV:  66    -0.728669264883E+03   -0.71791E-03   -0.30590E-04  8250   0.795E-02    0.274E+00
DAV:  67    -0.728671285156E+03   -0.20203E-02   -0.14290E-03  8820   0.276E-01    0.253E+00
DAV:  68    -0.728671823359E+03   -0.53820E-03   -0.43533E-04  7970   0.608E-02    0.258E+00
DAV:  69    -0.728671788530E+03    0.34829E-04   -0.12132E-05  3940   0.189E-02    0.258E+00
DAV:  70    -0.728671922138E+03   -0.13361E-03   -0.57619E-06  3470   0.130E-02    0.258E+00
DAV:  71    -0.728672732442E+03   -0.81030E-03   -0.16355E-04  7190   0.738E-02    0.251E+00
DAV:  72    -0.728674520350E+03   -0.17879E-02   -0.47687E-04  8810   0.176E-01    0.247E+00
DAV:  73    -0.728674641064E+03   -0.12071E-03   -0.12642E-04  6560   0.327E-02    0.246E+00
DAV:  74    -0.728673057241E+03    0.15838E-02   -0.26347E-04  7760   0.128E-01    0.235E+00
DAV:  75    -0.728671391469E+03    0.16658E-02   -0.55833E-04  9120   0.157E-01    0.216E+00
DAV:  76    -0.728670163425E+03    0.12280E-02   -0.34213E-04  9100   0.117E-01    0.201E+00
DAV:  77    -0.728671614742E+03   -0.14513E-02   -0.77438E-04  8580   0.203E-01    0.255E+00
DAV:  78    -0.728674049390E+03   -0.24346E-02   -0.12741E-03  9200   0.196E-01    0.296E+00
DAV:  79    -0.728675713296E+03   -0.16639E-02   -0.37579E-04  8600   0.118E-01    0.311E+00
DAV:  80    -0.728678535903E+03   -0.28226E-02   -0.67034E-04  8570   0.164E-01    0.341E+00
DAV:  81    -0.728680295948E+03   -0.17600E-02   -0.36628E-04  8510   0.103E-01    0.358E+00
DAV:  82    -0.728684609282E+03   -0.43133E-02   -0.10645E-03  8630   0.201E-01    0.395E+00
DAV:  83    -0.728686037355E+03   -0.14281E-02   -0.30502E-04  7710   0.831E-02    0.404E+00
DAV:  84    -0.728687326675E+03   -0.12893E-02   -0.16821E-04  6940   0.813E-02    0.412E+00
DAV:  85    -0.728677542496E+03    0.97842E-02   -0.50474E-03  8830   0.544E-01    0.351E+00
DAV:  86    -0.728667020835E+03    0.10522E-01   -0.18247E-02  9260   0.823E-01    0.218E+00
DAV:  87    -0.728665291944E+03    0.17289E-02   -0.28829E-03  8930   0.269E-01    0.159E+00
DAV:  88    -0.728662968197E+03    0.23237E-02   -0.34205E-03  9390   0.387E-01    0.909E-01
DAV:  89    -0.728662233419E+03    0.73478E-03   -0.22916E-03  9220   0.231E-01    0.371E-01
DAV:  90    -0.728661811363E+03    0.42206E-03   -0.69081E-04  8920   0.182E-01    0.292E-01
DAV:  91    -0.728661691872E+03    0.11949E-03   -0.41337E-04  8410   0.913E-02    0.324E-01
DAV:  92    -0.728661585901E+03    0.10597E-03   -0.80896E-04  8630   0.212E-01    0.411E-01
DAV:  93    -0.728661617980E+03   -0.32078E-04   -0.20728E-04  7470   0.454E-02    0.392E-01
DAV:  94    -0.728661598848E+03    0.19132E-04   -0.16920E-05  3780   0.340E-02    0.351E-01
DAV:  95    -0.728661595440E+03    0.34079E-05   -0.32013E-05  4200   0.204E-02
   1 F= -.72866160E+03 E0= -.72866160E+03  d E =-.298168E-72
  in kB      97.31220    97.30514    98.28796    -0.01242    -0.03405     0.02147
  external pressure =       97.64 kB  Pullay stress =        0.00 kB

P3 at 10 GPa, as DFT relaxed it:
P1; a 7.067, b 7.438, c 17.927, α 101.1, β 93.1, γ 100.7
Cs 0.113 0.065 0.764
Cs 0.464 0.690 0.234
Cs 0.463 0.307 0.306
Cs 0.625 0.954 0.699
Cs 0.830 0.057 0.461
Cs 0.958 0.801 0.300
Cs 0.601 0.561 0.767
Cs 0.973 0.203 0.236
Rb 0.266 0.197 0.542
Rb 0.381 0.943 0.395
Rb 0.128 0.440 0.691
Rb 0.196 0.801 0.608
Rb 0.332 0.558 0.463
Rb 0.705 0.313 0.611
Rb 0.756 0.695 0.545
Rb 0.891 0.455 0.399
Ag 0.523 0.461 0.026
Ag 0.087 0.707 0.852
Ag 0.481 0.035 0.139
Ag 0.053 0.292 0.972
Ag 0.971 0.527 0.129
Ag 0.560 0.795 0.974
Ag 0.025 0.958 0.025
Ag 0.608 0.229 0.867
Br 0.244 0.720 0.064
Br 0.304 0.457 0.888
Br 0.267 0.290 0.110
Br 0.336 0.021 0.930
Br 0.772 0.802 0.114
Br 0.840 0.544 0.937
Br 0.734 0.212 0.061
Br 0.812 0.961 0.886
F 0.395 0.209 0.685
F 0.505 0.940 0.541
F 0.576 0.318 0.466
F 0.190 0.556 0.321
F 0.299 0.770 0.763
F 0.447 0.559 0.612
F 0.635 0.686 0.390
F 0.264 0.971 0.228
F 0.829 0.301 0.770
F 0.954 0.064 0.615
F 0.147 0.198 0.390
F 0.762 0.468 0.223
F 0.898 0.690 0.687
F 0.016 0.446 0.541
F 0.079 0.804 0.465
F 0.681 0.043 0.311
Cs has 8 Br/F at 2.68–3.67 Å; Rb has 6 or 8 Br/F at 2.58–3.65 Å; Ag has 4 to 7 Br/F at 2.30–3.18 Å.

VASP's OSZICAR for P3 at 10 GPa, and the stress from its OUTCAR, to which the script adds a correction for the finite basis (the Pulay stress):
       N       E                     dE             d eps       ncg     rms          rms(c)
DAV:   1    -0.738430965378E+03   -0.73843E+03   -0.45085E+01 14445   0.939E+01    0.338E+01
DAV:   2    -0.728822716986E+03    0.96082E+01   -0.17937E+02 12030   0.445E+01    0.829E+00
DAV:   3    -0.729011754810E+03   -0.18904E+00   -0.14670E+01 12045   0.170E+01    0.918E+00
DAV:   4    -0.728896932020E+03    0.11482E+00   -0.14881E+00 13125   0.473E+00    0.841E+00
DAV:   5    -0.728802724217E+03    0.94208E-01   -0.13965E-01 13800   0.264E+00    0.723E+00
DAV:   6    -0.728503355788E+03    0.29937E+00   -0.38447E-01 13620   0.477E+00    0.395E+00
DAV:   7    -0.728487054282E+03    0.16302E-01   -0.30702E-01 12270   0.299E+00    0.260E+00
DAV:   8    -0.728489975392E+03   -0.29211E-02   -0.77830E-02 12825   0.108E+00    0.935E-01
DAV:   9    -0.728479860853E+03    0.10115E-01   -0.93157E-03 14610   0.917E-01    0.859E-01
DAV:  10    -0.728472197409E+03    0.76634E-02   -0.11074E-02 12990   0.125E+00    0.426E-01
DAV:  11    -0.728472241266E+03   -0.43857E-04   -0.15350E-02 13155   0.530E-01    0.487E-01
DAV:  12    -0.728472454013E+03   -0.21275E-03   -0.22504E-03 12420   0.190E-01    0.526E-01
DAV:  13    -0.728472448625E+03    0.53879E-05   -0.43757E-04 13605   0.119E-01    0.368E-01
DAV:  14    -0.728472522977E+03   -0.74352E-04   -0.43776E-04 12960   0.113E-01    0.265E-01
DAV:  15    -0.728472375005E+03    0.14797E-03   -0.44768E-04 12435   0.114E-01    0.359E-01
DAV:  16    -0.728472346446E+03    0.28559E-04   -0.21362E-04 11010   0.817E-02    0.242E-01
DAV:  17    -0.728472339237E+03    0.72093E-05   -0.55070E-05  8070   0.356E-02
   1 F= -.72847234E+03 E0= -.72847234E+03  d E =-.101800E-19
  in kB      96.33639    96.07195    96.49027     0.04489    -0.15444    -0.06499
  external pressure =       96.30 kB  Pullay stress =        0.00 kB

S1 at 10 GPa, as DFT relaxed it:
Pmmn (origin choice 1); a 4.493, b 6.035, c 8.638, α 90.0, β 90.0, γ 90.0
Cs 2b 0.000 0.500 0.735
Rb 2a 0.500 0.500 0.416
Ag 2b 0.500 0.000 0.852
Br 2a 0.000 0.000 0.984
F 4e 0.500 0.766 0.642
Cs has 8 Br/F at 2.88–3.70 Å; Rb has 7 Br/F at 2.53–3.45 Å; Ag has 4 Br/F at 2.30–2.52 Å.

VASP's OSZICAR for S1 at 10 GPa, and the stress from its OUTCAR, to which the script adds a correction for the finite basis (the Pulay stress):
       N       E                     dE             d eps       ncg     rms          rms(c)
DAV:   1    -0.182742718832E+03   -0.18274E+03   -0.49332E+00  4216   0.228E+01    0.138E+01
DAV:   2    -0.182581983245E+03    0.16074E+00   -0.10113E+00  4160   0.804E+00    0.130E+01
DAV:   3    -0.182431617947E+03    0.15037E+00   -0.74227E-01  4968   0.115E+01    0.121E+01
DAV:   4    -0.182434477503E+03   -0.28596E-02   -0.23053E-01  4464   0.550E+00    0.150E+00
DAV:   5    -0.182431638149E+03    0.28394E-02   -0.39412E-02  4792   0.119E+00    0.382E+00
DAV:   6    -0.182431830401E+03   -0.19225E-03   -0.61003E-03  5256   0.508E-01    0.508E+00
DAV:   7    -0.182428454353E+03    0.33760E-02   -0.59182E-03  4880   0.107E+00    0.705E-01
DAV:   8    -0.182427016790E+03    0.14376E-02   -0.91726E-03  4648   0.894E-01    0.608E+00
DAV:   9    -0.182426286117E+03    0.73067E-03   -0.26910E-03  4176   0.587E-01    0.352E+00
DAV:  10    -0.182426055419E+03    0.23070E-03   -0.13477E-03  5376   0.285E-01    0.125E+00
DAV:  11    -0.182426102550E+03   -0.47131E-04   -0.13628E-04  4304   0.948E-02    0.134E+00
DAV:  12    -0.182426038207E+03    0.64344E-04   -0.18037E-04  4664   0.162E-01    0.523E-01
DAV:  13    -0.182426035589E+03    0.26178E-05   -0.89202E-05  4336   0.677E-02    0.122E-01
DAV:  14    -0.182426039104E+03   -0.35157E-05   -0.43432E-06  2272   0.257E-02
   1 F= -.18242604E+03 E0= -.18242604E+03  d E =-.497228-102
  in kB      96.62969    98.41193    97.08178     0.00000     0.00000     0.00000
  external pressure =       97.37 kB  Pullay stress =        0.00 kB

AgBr at 10 GPa, as DFT relaxed it:
P21/m; a 3.766, b 3.977, c 5.421, α 90.0, β 102.3, γ 90.0
Ag 2e 0.129 0.250 0.688
Br 2e 0.668 0.750 0.779
Ag has 6 Br at 2.75–2.82 Å.

VASP's OSZICAR for AgBr at 10 GPa, and the stress from its OUTCAR, to which the script adds a correction for the finite basis (the Pulay stress):
       N       E                     dE             d eps       ncg     rms          rms(c)
DAV:   1    -0.650411436975E+02   -0.65041E+02   -0.10937E+00  7600   0.124E+01    0.129E+00
DAV:   2    -0.650161429483E+02    0.25001E-01   -0.11374E-01  8672   0.621E+00    0.652E-01
DAV:   3    -0.650149896297E+02    0.11533E-02   -0.12759E-02  7976   0.910E-01    0.284E-01
DAV:   4    -0.650147338826E+02    0.25575E-03   -0.20179E-03  8048   0.881E-01    0.772E-02
DAV:   5    -0.650146625251E+02    0.71358E-04   -0.51138E-04  8712   0.390E-01    0.207E-02
DAV:   6    -0.650146651486E+02   -0.26235E-05   -0.38840E-05  6288   0.412E-02    0.101E-02
DAV:   7    -0.650146634386E+02    0.17100E-05   -0.21819E-06  5400   0.182E-02    0.609E-03
DAV:   8    -0.650146662719E+02   -0.28333E-05   -0.47862E-07  3864   0.159E-02    0.120E-03
DAV:   9    -0.650146667319E+02   -0.46005E-06   -0.79216E-07  3672   0.849E-03
   1 F= -.65014667E+02 E0= -.65014667E+02  d E =-.401672E-11
  in kB      93.73674    93.13514    95.82708     0.00000     0.00000    -0.40419
  external pressure =       94.23 kB  Pullay stress =        0.00 kB

RbF at 10 GPa, as DFT relaxed it:
Pm-3m; a 3.173, b 3.173, c 3.173, α 90.0, β 90.0, γ 90.0
Rb 1a 0.000 0.000 0.000
F 1b 0.500 0.500 0.500
Rb has 8 F at 2.75 Å.

VASP's OSZICAR for RbF at 10 GPa, and the stress from its OUTCAR, to which the script adds a correction for the finite basis (the Pulay stress):
       N       E                     dE             d eps       ncg     rms          rms(c)
DAV:   1    -0.242863531531E+02   -0.24286E+02   -0.34089E-01  1392   0.285E+00    0.497E-01
DAV:   2    -0.242846084642E+02    0.17447E-02   -0.95666E-03  2128   0.636E-01    0.338E-01
DAV:   3    -0.242843152902E+02    0.29317E-03   -0.89000E-04  1744   0.128E-01    0.593E-01
DAV:   4    -0.242843123322E+02    0.29580E-05   -0.15660E-05  1712   0.182E-02    0.535E-01
DAV:   5    -0.242843790461E+02   -0.66714E-04   -0.16344E-04  1680   0.558E-02    0.679E-02
DAV:   6    -0.242843779496E+02    0.10966E-05   -0.13039E-05  2096   0.183E-02    0.697E-02
DAV:   7    -0.242843750858E+02    0.28638E-05   -0.54570E-06  1904   0.979E-03    0.111E-01
DAV:   8    -0.242843760254E+02   -0.93962E-06   -0.20041E-06  1984   0.436E-03    0.115E-02
DAV:   9    -0.242843758653E+02    0.16010E-06   -0.18792E-08   896   0.831E-04
   1 F= -.24284376E+02 E0= -.24284376E+02  d E =-.279826E-53
  in kB      97.75042    97.75042    97.75042    -0.00000     0.00000     0.00000
  external pressure =       97.75 kB  Pullay stress =        0.00 kB

CsF at 10 GPa, as DFT relaxed it:
Pm-3m; a 3.393, b 3.393, c 3.393, α 90.0, β 90.0, γ 90.0
Cs 1a 0.000 0.000 0.000
F 1b 0.500 0.500 0.500
Cs has 8 F at 2.94 Å.

VASP's OSZICAR for CsF at 10 GPa, and the stress from its OUTCAR, to which the script adds a correction for the finite basis (the Pulay stress):
       N       E                     dE             d eps       ncg     rms          rms(c)
DAV:   1    -0.345856227486E+02   -0.34586E+02   -0.39584E-01  1280   0.284E+00    0.137E+00
DAV:   2    -0.345846755932E+02    0.94716E-03   -0.15879E-02  1856   0.885E-01    0.888E-01
DAV:   3    -0.345849009614E+02   -0.22537E-03   -0.51362E-04  1360   0.112E-01    0.502E-01
DAV:   4    -0.345849425940E+02   -0.41633E-04   -0.13825E-04  1584   0.684E-02    0.104E-01
DAV:   5    -0.345849404080E+02    0.21860E-05   -0.24249E-05  1792   0.343E-02    0.385E-02
DAV:   6    -0.345849380711E+02    0.23369E-05   -0.44153E-06  1600   0.149E-02    0.183E-03
DAV:   7    -0.345849369002E+02    0.11709E-05   -0.87746E-08  1056   0.213E-03    0.992E-04
DAV:   8    -0.345849363990E+02    0.50124E-06   -0.39277E-08   944   0.993E-04
   1 F= -.34584936E+02 E0= -.34584936E+02  d E =-.133480E-35
  in kB      98.31661    98.31661    98.31661     0.00000     0.00000     0.00000
  external pressure =       98.32 kB  Pullay stress =        0.00 kB
